# A search under pressure: Zn3Ga8Co

DFT here is VASP in r²SCAN+rVV10.

S1 at 5 GPa, as DFT relaxed it:
I422; a 6.108, b 6.108, c 9.662, α 90.0, β 90.0, γ 90.0
Zn 2b 0.500 0.500 0.000
Zn 4e 0.000 0.000 0.747
Ga 16k 0.362 0.837 0.612
Co 2a 0.000 0.000 0.000
Zn has 10 neighbours at 2.38–2.75 Å; Ga has 8 neighbours at 2.47–2.77 Å; Co has 10 neighbours at 2.45–2.47 Å.

VASP's OSZICAR for S1 at 5 GPa, and the stress from its OUTCAR, to which the script adds a correction for the finite basis (the Pulay stress):
       N       E                     dE             d eps       ncg     rms          rms(c)
DAV:   1    -0.129249158373E+03   -0.12925E+03   -0.91777E+00 13280   0.649E+01    0.180E+01
DAV:   2    -0.151831169906E+03   -0.22582E+02   -0.11642E+02 13016   0.246E+02    0.363E+01
DAV:   3    -0.128908858306E+03    0.22922E+02   -0.32671E+01 10648   0.215E+02    0.152E+01
DAV:   4    -0.127324026259E+03    0.15848E+01   -0.10276E+01 14544   0.599E+01    0.245E+00
DAV:   5    -0.127471507824E+03   -0.14748E+00   -0.80013E-01 14616   0.639E+00    0.428E+00
DAV:   6    -0.127500504436E+03   -0.28997E-01   -0.21027E-01 15152   0.209E+00    0.708E+00
DAV:   7    -0.127476919702E+03    0.23585E-01   -0.13087E-01 13312   0.232E+00    0.595E+00
DAV:   8    -0.127463472586E+03    0.13447E-01   -0.21447E-01 15016   0.812E+00    0.497E+00
DAV:   9    -0.127456361030E+03    0.71116E-02   -0.85581E-02 14800   0.381E+00    0.503E+00
DAV:  10    -0.127462100857E+03   -0.57398E-02   -0.38612E-02 14688   0.676E-01    0.551E+00
DAV:  11    -0.127462680127E+03   -0.57927E-03   -0.15700E-02 14632   0.619E-01    0.634E+00
DAV:  12    -0.127468532865E+03   -0.58527E-02   -0.24860E-02 15360   0.522E-01    0.640E+00
DAV:  13    -0.127470862170E+03   -0.23293E-02   -0.11089E-02 14912   0.512E-01    0.568E+00
DAV:  14    -0.127472370757E+03   -0.15086E-02   -0.97570E-03 12576   0.271E-01    0.588E+00
DAV:  15    -0.127472957663E+03   -0.58691E-03   -0.43732E-03 10880   0.264E-01    0.587E+00
DAV:  16    -0.127472759640E+03    0.19802E-03   -0.17371E-03 14160   0.366E-01    0.653E+00
DAV:  17    -0.127473215687E+03   -0.45605E-03   -0.38613E-03 12936   0.257E-01    0.493E+00
DAV:  18    -0.127471530051E+03    0.16856E-02   -0.16251E-03 13712   0.390E-01    0.303E+00
DAV:  19    -0.127468831916E+03    0.26981E-02   -0.96630E-04 14568   0.344E-01    0.385E-01
DAV:  20    -0.127468473258E+03    0.35866E-03   -0.11439E-03 15280   0.277E-01    0.660E-01
DAV:  21    -0.127468518837E+03   -0.45579E-04   -0.53096E-04 11288   0.259E-01    0.484E-01
DAV:  22    -0.127468764424E+03   -0.24559E-03   -0.12646E-04 13080   0.189E-01    0.113E-01
DAV:  23    -0.127468422963E+03    0.34146E-03   -0.29167E-04 12408   0.102E-01    0.817E-01
DAV:  24    -0.127468409479E+03    0.13484E-04   -0.24359E-04 12320   0.112E-01    0.109E+00
DAV:  25    -0.127468415359E+03   -0.58803E-05   -0.67265E-05 10024   0.673E-02    0.984E-01
DAV:  26    -0.127468481635E+03   -0.66276E-04   -0.61208E-05 12080   0.801E-02    0.603E-01
DAV:  27    -0.127468477519E+03    0.41166E-05   -0.22865E-05  9064   0.488E-02    0.566E-01
DAV:  28    -0.127468528465E+03   -0.50946E-04   -0.43103E-05 10496   0.320E-02    0.369E-01
DAV:  29    -0.127468518899E+03    0.95657E-05   -0.14750E-05  8800   0.422E-02    0.370E-01
DAV:  30    -0.127468591741E+03   -0.72842E-04   -0.38879E-05  8816   0.405E-02    0.146E-01
DAV:  31    -0.127468613438E+03   -0.21697E-04   -0.27147E-05  8528   0.565E-02    0.704E-02
DAV:  32    -0.127468622897E+03   -0.94596E-05   -0.14861E-05  7824   0.369E-02    0.321E-02
DAV:  33    -0.127468623612E+03   -0.71493E-06   -0.55716E-06  6560   0.503E-02
   1 F= -.12746862E+03 E0= -.12745706E+03  d E =-.231271E-01
  in kB      33.35852    33.35852    47.68814     0.00000    -0.00000     0.00000
  external pressure =       38.14 kB  Pullay stress =        0.00 kB

ZnGa at 5 GPa, as DFT relaxed it:
P-1; a 3.946, b 6.009, c 7.902, α 79.0, β 84.9, γ 79.2
Zn 2i 0.089 0.697 0.790
Zn 2i 0.516 0.999 0.753
Zn 1a 0.000 0.000 0.000
Zn 1b 0.000 0.000 0.500
Ga 2i 0.589 0.682 0.039
Ga 2i 0.936 0.319 0.713
Ga 2i 0.577 0.687 0.544
Zn has 10 or 12 neighbours at 2.58–2.98 Å; Ga has 10 neighbours at 2.58–3.01 Å.

VASP's OSZICAR for ZnGa at 5 GPa, and the stress from its OUTCAR, to which the script adds a correction for the finite basis (the Pulay stress):
       N       E                     dE             d eps       ncg     rms          rms(c)
DAV:   1    -0.116225421833E+03   -0.11623E+03   -0.51095E+00 41133   0.419E+01    0.375E+00
DAV:   2    -0.116049820694E+03    0.17560E+00   -0.13217E+00 35904   0.390E+01    0.280E+00
DAV:   3    -0.116093179852E+03   -0.43359E-01   -0.53877E-01 39738   0.145E+01    0.417E+00
DAV:   4    -0.116118302907E+03   -0.25123E-01   -0.17127E-01 49125   0.708E+00    0.642E+00
DAV:   5    -0.116117443875E+03    0.85903E-03   -0.16328E-01 39387   0.107E+01    0.439E+00
DAV:   6    -0.116122533579E+03   -0.50897E-02   -0.49976E-02 49512   0.166E+00    0.496E+00
DAV:   7    -0.116122173375E+03    0.36020E-03   -0.20655E-02 46722   0.403E+00    0.578E+00
DAV:   8    -0.116123220038E+03   -0.10467E-02   -0.99763E-03 43995   0.267E+00    0.592E+00
DAV:   9    -0.116122213741E+03    0.10063E-02   -0.51935E-03 42537   0.220E+00    0.638E+00
DAV:  10    -0.116124188053E+03   -0.19743E-02   -0.11069E-02 43392   0.297E+00    0.682E+00
DAV:  11    -0.116127707514E+03   -0.35195E-02   -0.13151E-02 39099   0.260E+00    0.746E+00
DAV:  12    -0.116124726622E+03    0.29809E-02   -0.64709E-03 37119   0.140E+00    0.767E+00
DAV:  13    -0.116124346718E+03    0.37990E-03   -0.10190E-03 48873   0.307E-01    0.763E+00
DAV:  14    -0.116125056873E+03   -0.71015E-03   -0.31987E-04 43437   0.490E-01    0.764E+00
DAV:  15    -0.116124792811E+03    0.26406E-03   -0.55053E-04 32430   0.435E-01    0.783E+00
DAV:  16    -0.116124396660E+03    0.39615E-03   -0.30982E-04 45597   0.131E-01    0.787E+00
DAV:  17    -0.116124091881E+03    0.30478E-03   -0.14106E-04 34671   0.816E-02    0.793E+00
DAV:  18    -0.116124984263E+03   -0.89238E-03   -0.16391E-04 34158   0.520E-01    0.768E+00
DAV:  19    -0.116126111476E+03   -0.11272E-02   -0.48957E-04 39411   0.144E-01    0.739E+00
DAV:  20    -0.116129319325E+03   -0.32078E-02   -0.42500E-03 45813   0.738E-01    0.690E+00
DAV:  21    -0.116131171029E+03   -0.18517E-02   -0.17246E-03 44622   0.510E-01    0.648E+00
DAV:  22    -0.116130237410E+03    0.93362E-03   -0.10239E-02 42402   0.190E+00    0.460E+00
DAV:  23    -0.116126785920E+03    0.34515E-02   -0.80013E-03 38253   0.143E+00    0.214E+00
DAV:  24    -0.116126871928E+03   -0.86009E-04   -0.40084E-03 36309   0.102E+00    0.251E+00
DAV:  25    -0.116126553342E+03    0.31859E-03   -0.82582E-04 48051   0.296E-01    0.233E+00
DAV:  26    -0.116124879260E+03    0.16741E-02   -0.74697E-04 42726   0.674E-01    0.304E-01
DAV:  27    -0.116124764120E+03    0.11514E-03   -0.58020E-04 49677   0.130E-01    0.198E-01
DAV:  28    -0.116125056703E+03   -0.29258E-03   -0.13231E-04 45534   0.231E-01    0.632E-01
DAV:  29    -0.116124985088E+03    0.71615E-04   -0.10946E-04 37128   0.543E-01    0.665E-01
DAV:  30    -0.116124575509E+03    0.40958E-03   -0.27087E-04 42258   0.689E-01    0.201E-01
DAV:  31    -0.116124370212E+03    0.20530E-03   -0.43461E-04 36813   0.405E-01    0.327E-01
DAV:  32    -0.116124353654E+03    0.16558E-04   -0.79959E-05 36831   0.110E-01    0.312E-01
DAV:  33    -0.116124478879E+03   -0.12523E-03   -0.28376E-05 28770   0.150E-01    0.690E-02
DAV:  34    -0.116124480198E+03   -0.13195E-05   -0.26501E-05 27957   0.129E-01
   1 F= -.11612448E+03 E0= -.11611539E+03  d E =-.181737E-01
  in kB      45.37793    48.06390    40.94649    -5.10694    -4.83717     1.32996
  external pressure =       44.80 kB  Pullay stress =        0.00 kB

Ga9Co2 at 5 GPa, as DFT relaxed it:
P21/c; a 6.105, b 6.145, c 8.403, α 90.0, β 93.5, γ 90.0
Ga 2c 0.000 0.000 0.500
Ga 4e 0.599 0.016 0.227
Ga 4e 0.908 0.704 0.276
Ga 4e 0.608 0.809 0.504
Ga 4e 0.784 0.384 0.454
Co 4e 0.739 0.374 0.167
Ga has 7 to 12 neighbours at 2.32–2.89 Å; Co has 9 neighbours at 2.32–2.52 Å.

VASP's OSZICAR for Ga9Co2 at 5 GPa, and the stress from its OUTCAR, to which the script adds a correction for the finite basis (the Pulay stress):
       N       E                     dE             d eps       ncg     rms          rms(c)
DAV:   1    -0.259665977898E+03   -0.25967E+03   -0.14883E+01 34330   0.571E+01    0.210E+01
DAV:   2    -0.293557219360E+03   -0.33891E+02   -0.10319E+02 35890   0.236E+02    0.713E+01
DAV:   3    -0.253702695884E+03    0.39855E+02   -0.45800E+01 36700   0.128E+02    0.308E+00
DAV:   4    -0.255649755858E+03   -0.19471E+01   -0.91038E+00 34250   0.104E+01    0.462E+00
DAV:   5    -0.255723560995E+03   -0.73805E-01   -0.84063E-01 40010   0.489E+00    0.703E+00
DAV:   6    -0.255685451303E+03    0.38110E-01   -0.29737E-01 39660   0.616E+00    0.828E+00
DAV:   7    -0.255697962126E+03   -0.12511E-01   -0.17025E-01 39280   0.238E+00    0.118E+01
DAV:   8    -0.255692406988E+03    0.55551E-02   -0.79128E-02 39680   0.234E+00    0.142E+01
DAV:   9    -0.255688299733E+03    0.41073E-02   -0.31875E-02 40290   0.125E+00    0.162E+01
DAV:  10    -0.255696910258E+03   -0.86105E-02   -0.23563E-02 36620   0.118E+00    0.156E+01
DAV:  11    -0.255688306271E+03    0.86040E-02   -0.12599E-02 39570   0.799E-01    0.172E+01
DAV:  12    -0.255705709183E+03   -0.17403E-01   -0.15018E-02 37950   0.725E-01    0.154E+01
DAV:  13    -0.255715499748E+03   -0.97906E-02   -0.15485E-02 38350   0.764E-01    0.140E+01
DAV:  14    -0.255717074162E+03   -0.15744E-02   -0.77054E-03 38600   0.545E-01    0.139E+01
DAV:  15    -0.255718800613E+03   -0.17265E-02   -0.64901E-03 30930   0.564E-01    0.134E+01
DAV:  16    -0.255720453992E+03   -0.16534E-02   -0.45119E-03 29530   0.450E-01    0.127E+01
DAV:  17    -0.255721187469E+03   -0.73348E-03   -0.34032E-03 38590   0.303E-01    0.125E+01
DAV:  18    -0.255723719735E+03   -0.25323E-02   -0.38599E-03 28600   0.524E-01    0.115E+01
DAV:  19    -0.255726475504E+03   -0.27558E-02   -0.50235E-03 29680   0.530E-01    0.108E+01
DAV:  20    -0.255741357210E+03   -0.14882E-01   -0.38220E-02 29890   0.130E+00    0.784E+00
DAV:  21    -0.255745556625E+03   -0.41994E-02   -0.23637E-02 29780   0.105E+00    0.578E+00
DAV:  22    -0.255745244384E+03    0.31224E-03   -0.22778E-02 36460   0.750E-01    0.401E+00
DAV:  23    -0.255746887583E+03   -0.16432E-02   -0.13524E-02 38560   0.666E-01    0.446E+00
DAV:  24    -0.255747214740E+03   -0.32716E-03   -0.90175E-03 33090   0.547E-01    0.431E+00
DAV:  25    -0.255748250179E+03   -0.10354E-02   -0.54206E-03 39760   0.417E-01    0.445E+00
DAV:  26    -0.255749071760E+03   -0.82158E-03   -0.47206E-03 29700   0.765E-01    0.575E+00
DAV:  27    -0.255749776829E+03   -0.70507E-03   -0.29287E-03 30240   0.597E-01    0.642E+00
DAV:  28    -0.255743612919E+03    0.61639E-02   -0.22278E-03 29470   0.592E-01    0.272E+00
DAV:  29    -0.255740426142E+03    0.31868E-02   -0.27706E-03 28340   0.461E-01    0.125E+00
DAV:  30    -0.255738684114E+03    0.17420E-02   -0.27225E-03 30950   0.437E-01    0.727E-01
DAV:  31    -0.255738957476E+03   -0.27336E-03   -0.10395E-03 38570   0.197E-01    0.616E-01
DAV:  32    -0.255739162025E+03   -0.20455E-03   -0.17151E-04 36600   0.106E-01    0.420E-01
DAV:  33    -0.255739171528E+03   -0.95025E-05   -0.49666E-05 23540   0.613E-02    0.435E-01
DAV:  34    -0.255739556725E+03   -0.38520E-03   -0.10011E-04 28400   0.203E-01    0.147E-01
DAV:  35    -0.255738757890E+03    0.79884E-03   -0.27187E-04 23760   0.135E-01    0.986E-01
DAV:  36    -0.255738735427E+03    0.22463E-04   -0.21703E-04 31280   0.169E-01    0.100E+00
DAV:  37    -0.255738980699E+03   -0.24527E-03   -0.67479E-05 25910   0.124E-01    0.664E-01
DAV:  38    -0.255739071996E+03   -0.91297E-04   -0.84378E-06 15200   0.568E-02    0.548E-01
DAV:  39    -0.255739065700E+03    0.62963E-05   -0.55028E-06 15120   0.493E-02
   1 F= -.25573907E+03 E0= -.25572323E+03  d E =-.316666E-01
  in kB      34.72867    34.26619    31.17087     0.00000     0.00000     1.27475
  external pressure =       33.39 kB  Pullay stress =        0.00 kB
